# Excerpts of the DFT runs: KGdAl8O14

Calculated with VASP (r²SCAN+rVV10).

The nominal charges in KGdAl8O14 are K +1, Gd +3, Al +3 and O -2.

VASP, the last line of OSZICAR for every state that had DFT:
polymorph F1, state F1-1, 48 atoms: 1 F= -.52338340E+03 E0= -.52338340E+03  d E =-.465125E-11  mag=    14.0000
    E0 / atoms = -523.38340 / 48 = -10.90382 eV
polymorph F1, state F1-SQS, 48 atoms: 1 F= -.52338331E+03 E0= -.52338331E+03  d E =-.159633E-16  mag=    14.0000
    E0 / atoms = -523.38331 / 48 = -10.90382 eV
polymorph S16, state S16, 24 atoms: 1 F= -.26165382E+03 E0= -.26165382E+03  d E =-.576295E-14  mag=     7.0000
    E0 / atoms = -261.65382 / 24 = -10.90224 eV
polymorph S8, state S8, 48 atoms: 1 F= -.52307755E+03 E0= -.52307755E+03  d E =-.380654E-11  mag=    14.0000
    E0 / atoms = -523.07755 / 48 = -10.89745 eV
polymorph F2, state F2-1, 48 atoms: 1 F= -.52304228E+03 E0= -.52304228E+03  d E =-.166337E-16  mag=    14.0000
    E0 / atoms = -523.04228 / 48 = -10.89671 eV
polymorph F2, state F2-2, 48 atoms: 1 F= -.52297069E+03 E0= -.52297069E+03  d E =-.445945E-14  mag=    14.0000
    E0 / atoms = -522.97069 / 48 = -10.89522 eV
polymorph S13, state S13, 48 atoms: 1 F= -.52288478E+03 E0= -.52288478E+03  d E =-.183634E-13  mag=    14.0000
    E0 / atoms = -522.88478 / 48 = -10.89343 eV
polymorph F3, state F3-1, 48 atoms: 1 F= -.52279210E+03 E0= -.52279210E+03  d E =-.180429E-15  mag=    14.0000
    E0 / atoms = -522.79210 / 48 = -10.89150 eV
polymorph F3, state F3-2, 48 atoms: 1 F= -.52268555E+03 E0= -.52268555E+03  d E =-.363094E-17  mag=    14.0000
    E0 / atoms = -522.68555 / 48 = -10.88928 eV
polymorph S7, state S7, 24 atoms: 1 F= -.26122421E+03 E0= -.26122421E+03  d E =-.225251E-16  mag=     7.0000
    E0 / atoms = -261.22421 / 24 = -10.88434 eV
polymorph S34, state S34, 24 atoms: 1 F= -.26106351E+03 E0= -.26106351E+03  d E =-.615595E-11  mag=     7.0000
    E0 / atoms = -261.06351 / 24 = -10.87765 eV
The same for the competing phases that are in no reaction up to 1200 K:
Al9KO14, 48 atoms: 1 F= -.45504368E+03 E0= -.45504368E+03  d E =-.214422E-10
    E0 / atoms = -455.04368 / 48 = -9.48008 eV

VASP's OSZICAR for state F1-1:
       N       E                     dE             d eps       ncg     rms           ort
SDA:   1    -0.521908689830E+03   -0.52191E+03    0.00000E+00   780   0.405E+01   0.000E+00
CGA:   2    -0.522820146446E+03   -0.91146E+00   -0.91134E+00   780   0.176E+01   0.530E-02
CGA:   3    -0.523192409800E+03   -0.37226E+00   -0.37210E+00   780   0.402E+00   0.110E-01
CGA:   4    -0.523311022360E+03   -0.11861E+00   -0.11891E+00   780   0.223E+00  -0.275E-02
CGA:   5    -0.523340670798E+03   -0.29648E-01   -0.29596E-01   780   0.817E-01  -0.310E-03
CGA:   6    -0.523360015524E+03   -0.19345E-01   -0.19352E-01   780   0.394E-01  -0.403E-05
CGA:   7    -0.523368742069E+03   -0.87265E-02   -0.87242E-02   780   0.202E-01   0.287E-03
CGA:   8    -0.523373632689E+03   -0.48906E-02   -0.48800E-02   780   0.847E-02   0.430E-03
CGA:   9    -0.523375906342E+03   -0.22737E-02   -0.22499E-02   780   0.618E-02   0.522E-03
CGA:  10    -0.523377792433E+03   -0.18861E-02   -0.18468E-02   780   0.345E-02   0.630E-03
CGA:  11    -0.523379378426E+03   -0.15860E-02   -0.14999E-02   780   0.318E-02   0.509E-03
CGA:  12    -0.523380658067E+03   -0.12796E-02   -0.12542E-02   780   0.230E-02   0.248E-03
CGA:  13    -0.523381741076E+03   -0.10830E-02   -0.10749E-02   780   0.210E-02   0.449E-04
CGA:  14    -0.523382473407E+03   -0.73233E-03   -0.73550E-03   780   0.122E-02  -0.421E-04
CGA:  15    -0.523382976520E+03   -0.50311E-03   -0.52020E-03   780   0.797E-03  -0.107E-03
CGA:  16    -0.523383227852E+03   -0.25133E-03   -0.25836E-03   780   0.357E-03  -0.110E-03
 trl  17    -0.523383346931E+03   -0.11908E-03   -0.12705E-03   780   0.308E-03  -0.114E-03
CGA:  18    -0.523383352857E+03   -0.12500E-03   -0.12705E-03   780   0.128E-03  -0.435E-04
 trl  19    -0.523383395779E+03   -0.42922E-04   -0.53375E-04   780   0.113E-03  -0.789E-04
CGA:  20    -0.523383404558E+03   -0.51701E-04   -0.53375E-04   780   0.542E-04  -0.290E-04
   1 F= -.52338340E+03 E0= -.52338340E+03  d E =-.465125E-11  mag=    14.0000

VASP's OUTCAR for state F1-1, positions and forces, with the atoms in the order O O O O O O O O O O O O O O O O O O O O O O O O O O O O Al Al Al Al Al Al Al Al Al Al Al Al Al Al Al Al K K Gd Gd:
 POSITION                                       TOTAL-FORCE (eV/Angst)
 -----------------------------------------------------------------------------------
     -4.72375     -3.23815     -7.99607        -0.002216     -0.000000      0.000146
     -0.10983     -9.71446     -0.39296         0.002216     -0.000000     -0.000146
     -0.81304     -5.40191     -1.44465        -0.001504     -0.002419      0.001348
     -1.64018    -11.96829     -8.34691         0.000138     -0.001803      0.001111
     -1.64985    -11.97102     -5.60104        -0.002011     -0.001908      0.001979
     -3.18373     -5.49472     -2.78798         0.002011     -0.001908     -0.001979
     -3.19340     -5.49198     -0.04211        -0.000138     -0.001803     -0.001111
     -4.02054    -11.87822     -6.94437         0.001504     -0.002419     -0.001348
     -4.02054     -7.55070     -6.94437         0.001504      0.002419     -0.001348
     -3.19340     -0.98432     -0.04211        -0.000138      0.001803     -0.001111
     -3.18373     -0.98159     -2.78798         0.002011      0.001908     -0.001979
     -1.64985     -7.45789     -5.60104        -0.002011      0.001908      0.001979
     -1.64018     -7.46063     -8.34691         0.000138      0.001803      0.001111
     -0.81304     -1.07439     -1.44465        -0.001504      0.002419      0.001348
     -2.47737     -3.23815     -4.53179         0.004113     -0.000000      0.001509
     -2.35621     -9.71446     -3.85723        -0.004113     -0.000000     -0.001509
     -3.36130     -5.41121     -5.67252        -0.002533      0.002182      0.001559
     -4.16138    -11.80451     -4.16343         0.001860      0.000127      0.002276
     -3.97661    -11.83123     -1.54459        -0.001622      0.002078     -0.002424
     -0.85697     -5.35493     -6.84443         0.001622      0.002078      0.002424
     -0.67220     -5.32820     -4.22559        -0.001860      0.000127     -0.002276
     -1.47228    -11.88751     -2.71650         0.002533      0.002182     -0.001559
     -1.47228     -7.54140     -2.71650         0.002533     -0.002182     -0.001559
     -0.67220     -1.14810     -4.22559        -0.001860     -0.000127     -0.002276
     -0.85697     -1.12138     -6.84443         0.001622     -0.002078      0.002424
     -3.97661     -7.59768     -1.54459        -0.001622     -0.002078     -0.002424
     -4.16138     -7.62440     -4.16343         0.001860     -0.000127      0.002276
     -3.36130     -1.06510     -5.67252        -0.002533     -0.002182      0.001559
      0.00589     -4.94607     -8.34972         0.001150      0.003445      0.000504
     -4.83947    -11.42237     -0.03930        -0.001150      0.003445     -0.000504
     -4.83947     -8.00654     -0.03930        -0.001150     -0.003445     -0.000504
      0.00589     -1.53023     -8.34972         0.001150     -0.003445      0.000504
     -2.44944     -6.43218     -7.00047         0.001161      0.000984      0.000162
     -2.38414    -12.90848     -1.38855        -0.001161      0.000984     -0.000162
     -2.38414     -6.52043     -1.38855        -0.001161     -0.000984     -0.000162
     -2.44944     -0.04413     -7.00047         0.001161     -0.000984      0.000162
     -2.40062     -4.95697     -4.25182        -0.000526      0.000861     -0.000035
     -2.43296    -11.43327     -4.13720         0.000526      0.000861      0.000035
     -2.43296     -7.99564     -4.13720         0.000526     -0.000861      0.000035
     -2.40062     -1.51934     -4.25182        -0.000526     -0.000861     -0.000035
     -4.81079     -6.37835     -2.78809         0.000220      0.002794      0.000150
     -0.02279    -12.85466     -5.60093        -0.000220      0.002794     -0.000150
     -0.02279     -6.57426     -5.60093        -0.000220     -0.002794     -0.000150
     -4.81079     -0.09795     -2.78809         0.000220     -0.002794      0.000150
     -2.46624     -3.23815     -1.38764         0.001899     -0.000000      0.001766
     -2.36734     -9.71446     -7.00138        -0.001899     -0.000000     -0.001766
     -4.80679     -3.23815     -5.68052        -0.000279     -0.000000     -0.004120
     -0.02679     -9.71446     -2.70850         0.000279     -0.000000      0.004120
 -----------------------------------------------------------------------------------
    total drift:                               -0.000000     -0.000000     -0.000000
